# Optical properties: Cs3ReS3F, polymorph S8

The nominal charges in Cs3ReS3F are Cs +1, Re +4, S -2 and F -1.

Optical properties of Cs3ReS3F in polymorph S8
Structure: S8 (Cmc21), 32 atoms
Method: independent electrons in r²SCAN+rVV10, shifted by 0.57 eV to HSE06's gap
Left out: excitons, local fields (not in the ±; a field response has them), transitions that need a phonon, spin–orbit coupling in the spectrum, bands over 19 eV up


VASP, static dielectric tensor before the shift
     E(ev)        X           Y           Z          XY          YZ          ZX
    0.000000    5.549902    5.052292    5.157750    0.000000   -0.000000    0.000000

VASP, HSE06's levels at the band edges (eV)
 k-point     5 :       0.5000    0.5000    0.0000
  band No.  band energies     occupation
    129       2.5537      2.00000
    130       2.5587      1.99999
    131       4.6289      0.00000
    132       4.6605      0.00000
 k-point     1 :       0.0000    0.0000    0.0000
  band No.  band energies     occupation
    129       2.1916      2.00000
    130       2.2500      2.00000
    131       4.3276      0.00000
    132       4.7864      0.00000

Direct transitions in r²SCAN+rVV10, with oscillator strengths f along x, y, z
lowest: 1.432 eV at (0.25, 0, 0), (Re d 58% and S p 32%) → (Re d 67% and S p 17%), f = 0.0323, 0.0017, 0.0438
lowest with f ≥ 0.05: 1.497 eV at Γ, (Re d 61% and S p 28%) → (Re d 66% and S p 16%), f = 0.0000, 0.0000, 0.0714

First and highest prominent peaks of the mean ε₂ below 12 eV
2.76 eV: 2.21, Re d → Re d 47% and S p → Re d 22%
3.76 eV: 8.92, S p → Re d 51% and Re d → Re d 14%
7.76 eV: 4.91, S p → Cs d 21% and S p → Re d 14%

Highest prominent peak of the loss function below 20 eV
10.7 eV: 0.40
at the end of that range it is higher, 1.02, so that peak isn't the main loss
the last 2 eV aren't reliable (no local fields, and the bands are running out)

Colour of daylight after 10 µm (CIELAB)
after the shift: L* 31, a* 76, b* 50
with no shift: L* 13, a* -53, b* -4

Values (± is the change between k-meshes, and at least the last digit)
Gap in r²SCAN+rVV10 (eV): 1.20
Gap in HSE06 (eV): 1.77 ± 0.01
Least direct gap after the shift (eV): 2.00 ± 0.01
Gap in HSE06 with r²SCAN's spin–orbit change (eV): 1.71 ± 0.01
Mean electronic permittivity after the shift: 4.80 ± 0.08
Most that the missing bands could add to it, by the sum rule: 0.18
Mean permittivity with no shift: 5.25
Mean index at 1064 nm: 2.249 ± 0.019
Birefringence at 1064 nm without local fields: 0.119 ± 0.003
Energy at which absorption first reaches 1 per µm (eV): 2.04 ± 0.04
Absorption 0.5 eV above the least direct gap (1/µm): 8.1 ± 0.2
Exciton's radius in the hydrogen model (Å): 3.0 (under the model's least radius, 8; binding: no value)
Ideal solar efficiency of a 500 nm film (%): 17.8 ± 0.7
Solar limit of a perfect absorber with the same gap (%): 27.8 ± 0.1

Wall time and hardware
Rough PBE steps, only to start the orbitals (for the spectrum), in VASP at 600 eV, 32 atoms of S8 (Cmc21), 4 k-points, 164 bands: 157 s on 16 CPU cores (Intel(R) Xeon(R) Processor)
r²SCAN+rVV10, self-consistent (for the spectrum), in VASP at 600 eV, 32 atoms of S8 (Cmc21), 4 k-points, 164 bands: 284 s on 16 CPU cores (Intel(R) Xeon(R) Processor)
r²SCAN+rVV10, dielectric function at the held density (for the spectrum), in VASP at 600 eV, 32 atoms of S8 (Cmc21), 4 k-points, 408 bands: 249 s on 16 CPU cores (Intel(R) Xeon(R) Processor)
r²SCAN+rVV10, dielectric function at the held density (for the spectrum), in VASP at 600 eV, 32 atoms of S8 (Cmc21), 14 k-points, 416 bands: 868 s on 16 CPU cores (Intel(R) Xeon(R) Processor)
r²SCAN+rVV10, dipoles at single k-points at the held density (for the spectrum), in VASP at 600 eV, 32 atoms of S8 (Cmc21), 3 k-points, 176 bands: 251 s on 16 CPU cores (Intel(R) Xeon(R) Processor)
Rough PBE steps, only to start the orbitals (for HSE06's gap), in VASP at 500 eV, 32 atoms of S8 (Cmc21), 4 k-points, 160 bands: 298 s on 16 CPU cores (AMD EPYC)
r²SCAN, self-consistent (for HSE06's gap), in VASP at 500 eV, 32 atoms of S8 (Cmc21), 4 k-points, 160 bands: 364 s on 16 CPU cores (AMD EPYC)
r²SCAN, continued with the band edges' points (for HSE06's gap), in VASP at 500 eV, 32 atoms of S8 (Cmc21), 5 k-points, 160 bands: 398 s on 16 CPU cores (AMD EPYC)
HSE06, self-consistent from converged r²SCAN orbitals (for HSE06's gap), in VASP at 500 eV, 32 atoms of S8 (Cmc21), 5 k-points, 160 bands: 4478 s on 16 CPU cores (AMD EPYC)
Rough PBE steps, only to start the orbitals (for the error bar of HSE06's gap), in VASP at 500 eV, 32 atoms of S8 (Cmc21), 3 k-points, 160 bands: 78 s on 16 CPU cores (AMD EPYC)
r²SCAN, self-consistent (for the error bar of HSE06's gap), in VASP at 500 eV, 32 atoms of S8 (Cmc21), 3 k-points, 160 bands: 123 s on 16 CPU cores (AMD EPYC)
r²SCAN, continued with the band edges' points (for the error bar of HSE06's gap), in VASP at 500 eV, 32 atoms of S8 (Cmc21), 3 k-points, 160 bands: 114 s on 16 CPU cores (AMD EPYC)
HSE06, self-consistent from converged r²SCAN orbitals (for the error bar of HSE06's gap), in VASP at 500 eV, 32 atoms of S8 (Cmc21), 3 k-points, 160 bands: 733 s on 16 CPU cores (AMD EPYC)
Rough PBE steps, only to start the orbitals (for the spin–orbit change), in VASP at 500 eV, 32 atoms of S8 (Cmc21), 3 k-points, 160 bands: 63 s on 16 CPU cores (Intel(R) Xeon(R) Processor)
r²SCAN, self-consistent (for the spin–orbit change), in VASP at 500 eV, 32 atoms of S8 (Cmc21), 3 k-points, 160 bands: 102 s on 16 CPU cores (Intel(R) Xeon(R) Processor)
r²SCAN, continued with the band edges' points (for the spin–orbit change), in VASP at 500 eV, 32 atoms of S8 (Cmc21), 3 k-points, 160 bands: 81 s on 16 CPU cores (Intel(R) Xeon(R) Processor)
Rough PBE steps, only to start the orbitals of spinors (for the spin–orbit change), in VASP at 500 eV, 32 atoms of S8 (Cmc21), 3 k-points, 318 bands: 304 s on 16 CPU cores (Intel(R) Xeon(R) Processor)
r²SCAN with spin–orbit coupling, self-consistent (for the spin–orbit change), in VASP at 500 eV, 32 atoms of S8 (Cmc21), 3 k-points, 318 bands: 553 s on 16 CPU cores (Intel(R) Xeon(R) Processor)
r²SCAN with spin–orbit coupling, continued with the band edges' points (for the spin–orbit change), in VASP at 500 eV, 32 atoms of S8 (Cmc21), 3 k-points, 320 bands: 398 s on 16 CPU cores (Intel(R) Xeon(R) Processor)

Further known sources of error: the limited number of empty bands.
